# A search for the first reaction for S1: TiRe6Si2O18

Its self-consistent runs, the preliminary ones and those for corrections included. Energies and band edges depend on the cutoff and k-points, and different programs and functionals share no zero
| Program | Functional | Cutoff (eV) | Cell | Å³/atom | k-points | Energy (eV) | Pressure (GPa) | Largest force (eV/Å) |
| --- | --- | --- | --- | --- | --- | --- | --- | --- |
| VASP | r2scan+rvv10 (spin) | 500 | Re4O8 | 10.384 | 12 | −281.70602 |  | 0.0788 |
| VASP | r2scan+rvv10 | 600 | Re4O8 | 10.298 | 20 | −281.79584 | 0.060 | 0.0034 |
| VASP | r2scan+rvv10 (spin) | 500 | Re4O8 | 10.298 | 30 | −281.78414 |  | 0.0148 |
| VASP | r2scan+rvv10 | 500 | Re4O8 | 10.298 | 30 | −281.78414 |  | 0.0146 |
| VASP | r2scan+rvv10 (spin) | 500 | Re4O8 | 10.298 | 30 | −281.78413 |  | 0.0146 |
| VASP | r2scan+rvv10 (spin) | 500 | Re4O8 | 10.298 | 30 | −281.87657 |  | 0.1856 |
| VASP | r2scan+rvv10 (spin) | 500 | Re8O16 | 10.298 | 20 | −563.55415 |  | 0.0157 |
| VASP | r2scan+rvv10 | 500 | Re4O8 | 10.298 | 32 | −281.77643 |  | 0.0156 |
| VASP | r2scan+rvv10 (spin) | 500 | Re8O16 | 10.298 | 18 | −563.56925 |  | 0.0138 |
| VASP | r2scan+rvv10 (spin) | 600 | Re4O8 | 10.349 | 12 | −281.90241 | −0.031 | 0.0061 |
| VASP | r2scan+rvv10 (spin) | 600 | Re4O8 | 10.349 | 39 | −281.91360 | −0.166 | 0.0064 |
| VASP | r2scan+rvv10 (spin) | 500 | Si3O6 | 12.652 | 13 | −88.07432 |  | 0.0494 |
| VASP | r2scan+rvv10 | 600 | Si3O6 | 12.206 | 7 | −88.09408 | −0.076 | 0.0245 |
| VASP | r2scan+rvv10 | 600 | Si3O6 | 12.206 | 27 | −88.09413 | −0.070 | 0.0245 |
| VASP | r2scan+rvv10 (spin) | 500 | Ti4O8 | 10.222 | 16 | −146.40333 |  | 0.0331 |
| VASP | r2scan+rvv10 | 600 | Ti4O8 | 10.145 | 12 | −146.45188 | 0.024 | 0.0082 |
| VASP | r2scan+rvv10 | 600 | Ti4O8 | 10.145 | 39 | −146.45347 | 0.033 | 0.0082 |
| VASP | r2scan+rvv10 (spin) | 500 | Ti2O4 | 10.403 | 15 | −73.14892 |  | 0.0108 |
| VASP | r2scan+rvv10 | 600 | Ti2O4 | 10.331 | 12 | −73.17050 | 0.100 | 0.0048 |
| VASP | r2scan+rvv10 | 600 | Ti2O4 | 10.331 | 42 | −73.17343 | 0.074 | 0.0068 |
| VASP | r2scan+rvv10 (spin) | 500 | Al10O16 | 9.125 | 8 | −240.58110 |  | 0.3450 |
| VASP | r2scan+rvv10 (spin) | 600 | Al10O16 | 9.067 | 8 | −240.60409 | 0.070 | 0.0062 |
| VASP | r2scan+rvv10 | 500 | Al10O16 | 9.067 | 10 | −240.20854 |  | 0.4591 |
| VASP | r2scan+rvv10 (spin) | 500 | Al10O16 | 9.067 | 10 | −240.61187 |  | 0.0062 |
| VASP | r2scan+rvv10 (spin) | 500 | Al10O16 | 9.067 | 10 | −240.59540 |  | 0.0713 |
| VASP | r2scan+rvv10 (spin) | 500 | Al10O16 | 9.067 | 18 | −240.59589 |  | 0.0715 |
| VASP | r2scan+rvv10 (spin) | 600 | Al10O16 | 9.067 | 24 | −240.60616 | 0.078 | 0.0064 |
| VASP | r2scan+rvv10 (spin) | 500 | Al4O6 | 8.514 | 13 | −95.09788 |  | 0.0294 |
| VASP | r2scan+rvv10 | 600 | Al4O6 | 8.441 | 10 | −95.10422 | 0.030 | 0.0027 |
| VASP | r2scan+rvv10 | 600 | Al4O6 | 8.441 | 32 | −95.10554 | 0.064 | 0.0028 |
| VASP | r2scan+rvv10 (spin) | 500 | Al4O6 | 9.364 | 20 | −94.79500 |  | 0.0631 |
| VASP | r2scan+rvv10 | 600 | Al4O6 | 9.300 | 13 | −94.79479 | 0.026 | 0.0050 |
| VASP | r2scan+rvv10 | 600 | Al4O6 | 9.300 | 69 | −94.79680 | 0.010 | 0.0049 |
| VASP | r2scan+rvv10 (spin) | 500 | Al16O24 | 8.998 | 8 | −379.15759 |  | 0.0680 |
| VASP | r2scan+rvv10 | 600 | Al16O24 | 8.921 | 6 | −379.18509 | −0.020 | 0.0148 |
| VASP | r2scan+rvv10 | 600 | Al16O24 | 8.921 | 18 | −379.18873 | 0.034 | 0.0150 |
| VASP | r2scan+rvv10 (spin) | 500 | Al8Si4O20 | 9.194 | 10 | −308.06506 |  | 0.1244 |
| VASP | r2scan+rvv10 | 600 | Al8Si4O20 | 9.099 | 7 | −308.09683 | −0.007 | 0.0138 |
| VASP | r2scan+rvv10 | 600 | Al8Si4O20 | 9.099 | 42 | −308.09802 | −0.000 | 0.0138 |
